# A search for the first reaction for TlF3: Yb5Tl3F24

Its self-consistent runs, the preliminary ones and those for corrections included. Energies and band edges depend on the cutoff and k-points, and different programs and functionals share no zero
| Program | Functional | Cutoff (eV) | Cell | Å³/atom | k-points | Energy (eV) | Pressure (GPa) | Largest force (eV/Å) |
| --- | --- | --- | --- | --- | --- | --- | --- | --- |
| VASP | r2scan+rvv10 (spin) | 500 | F4 | 16.223 | 26 | −11.47967 |  | 0.2208 |
| VASP | r2scan+rvv10 | 600 | F4 | 12.840 | 18 | −11.53380 | 0.093 | 0.0359 |
| VASP | r2scan+rvv10 | 600 | F4 | 13.052 | 21 | −11.53625 | −0.015 | 0.0032 |
| VASP | r2scan+rvv10 | 600 | F4 | 13.052 | 105 | −11.53614 | −0.110 | 0.0033 |
| VASP | r2scan+rvv10 (spin) | 500 | Tl16F40 | 13.652 | 6 | −1069.70935 |  | 0.1961 |
| VASP | r2scan+rvv10 | 600 | Tl16F40 | 13.456 | 4 | −1069.61430 | 0.059 | 0.0264 |
| VASP | r2scan+rvv10 | 600 | Tl16F40 | 13.456 | 8 | −1069.61470 | 0.003 | 0.0257 |
| VASP | r2scan+rvv10 (spin) | 500 | Mg2F4 | 10.788 | 20 | −42.61829 |  | 0.0567 |
| VASP | r2scan+rvv10 | 600 | Mg2F4 | 10.663 | 16 | −42.62235 | −0.072 | 0.0026 |
| VASP | r2scan+rvv10 | 600 | Mg2F4 | 10.663 | 63 | −42.62247 | −0.070 | 0.0030 |
| VASP | r2scan+rvv10 (spin) | 500 | Mg2F4 | 10.794 | 15 | −42.63151 |  | 0.0286 |
| VASP | r2scan+rvv10 | 600 | Mg2F4 | 10.663 | 12 | −42.62252 | −0.068 | 0.0003 |
| VASP | r2scan+rvv10 | 600 | Mg2F4 | 10.663 | 42 | −42.62253 | −0.066 | 0.0005 |
| VASP | r2scan+rvv10 (spin) | 500 | Mg4F8 | 10.657 | 12 | −85.18951 |  | 0.0199 |
| VASP | r2scan+rvv10 | 600 | Mg4F8 | 10.514 | 12 | −85.16950 | −0.092 | 0.0021 |
| VASP | r2scan+rvv10 | 600 | Mg4F8 | 10.514 | 39 | −85.16970 | −0.090 | 0.0026 |
| VASP | r2scan+rvv10 (spin) | 500 | Mg2Tl2F10 | 13.877 | 12 | −180.54825 |  | 0.0702 |
| VASP | r2scan+rvv10 | 600 | Mg2Tl2F10 | 13.676 | 8 | −180.50645 | −0.046 | 0.0051 |
| VASP | r2scan+rvv10 | 600 | Mg2Tl2F10 | 13.676 | 42 | −180.50678 | −0.072 | 0.0058 |
| VASP | r2scan+rvv10 (spin) | 500 | Mg1Tl2F8 | 13.176 | 13 | −159.47805 |  | 0.0629 |
| VASP | r2scan+rvv10 | 600 | Mg1Tl2F8 | 12.801 | 12 | −159.47816 | −0.044 | 0.0307 |
| VASP | r2scan+rvv10 | 600 | Mg1Tl2F8 | 12.801 | 44 | −159.47961 | −0.023 | 0.0302 |
